# Thermal conductivity of the lattice: Fr5Hg, polymorph S5

The DFT runs are in VASP (r²SCAN+rVV10).

Fr5Hg is treated as an alloy, with no charges.

Thermal conductivity of the lattice of polymorph S5, from three-phonon and isotope scattering in PET-MAD (phono3py, relaxation times, with the terms between branches)
| T (K) | Mean over directions (W/(m K)) | Share from coherence between branches |
| --- | --- | --- |
| 100 | 0.257 | 69% |
| 200 | 0.159 | 75% |
| 300 | 0.117 | 77% |
| 600 | 0.0654 | 80% |
| 900 | 0.0455 | 81% |

At 300 K, in W/(m K)
| Mean | Error bar | Along a | Along b | Along c | Mean with 30 nm grains |
| --- | --- | --- | --- | --- | --- |
| 0.1 | ±0.4 | 0.115 | 0.144 | 0.0854 | 0.115 |

Sources of the error bar of S5, added in quadrature
| Source | Arithmetic | Change (W/(m K)) |
| --- | --- | --- |
| Mesh, carried on to an endless one | (0.117 − 0.116)/(∛(117/36) − 1) | 0.002 |
| Range of the constants | 0.504 − 0.116 | 0.388 |
| The potential against DFT, in the particle part | 0.026 × (1.02²/0.76^3.5 − 1) | 0.045 |
| The potential against DFT, in the coherence | 0.090 × (1/√0.76 − 1) | 0.013 |

Diffusivity κ/C and effusivity √(κC) of S5, from the mean conductivity and the harmonic heat capacity
| T (K) | κ (W/(m K)) | C (MJ/(m³ K)) | Diffusivity (mm²/s) | Effusivity (W √s/(m² K)) |
| --- | --- | --- | --- | --- |
| 100 | 0.257 | 0.375 | 0.685 | 310 |
| 300 | 0.117 | 0.386 | 0.302 | 210 |
| 600 | 0.0654 | 0.387 | 0.169 | 160 |

The modes of S5 at 300 K, with medians weighted by the heat carried as particles
| Median frequency (THz) | Speed (km/s) | Lifetime (ps) | Mean free path (nm) |
| --- | --- | --- | --- |
| 0.5 | 1.76 | 0.39 | 0.69 |

Anharmonicity of S5
| T (K) | Width ÷ frequency, capped at 100%, mean by heat capacity | Heat capacity in overdamped modes | Anharmonic share of the rms force |
| --- | --- | --- | --- |
| 100 | 19.3% | 0.2% | 52% |
| 300 | 55.0% | 6.8% | 90% |
| 600 | 88.1% | 52.4% | 100% |

The potential's forces over r²SCAN+rVV10's, in a shaken cell of S5
| Part | Ratio | Rms miss |
| --- | --- | --- |
| Harmonic | 0.76 | 66% |
| Anharmonic | 1.02 | 225% |

Limits and warnings
The bar is the mean's alone, and covers the mesh and the range of the third-order constants, and the potential's difference from DFT. It doesn't cover the harmonic supercell's size, four-phonon scattering, the shift of frequencies with temperature or defects, which may matter more. The values along a, b and c understate the anisotropy: on the same mesh the principal values of S5 at 300 K are 0.0554, 0.102 and 0.192 W/(m K).
In S5 a shorter range for the third-order constants changes the value by 336%, so it isn't converged in that range.
In S5 the modes' widths at 300 K average 55% of their frequencies, counting none as over 100%, and modes wider than their frequency hold 6.8% of the heat capacity. The theory takes the widths to be small, so the value is far rougher than its bar.
This is the lattice's part alone. If it is a metal, as in the DFT that relaxed it, the electrons carry heat too and scatter the phonons, and both are left out.
For these phonons DFT's structure of S5 was relaxed afresh in PET-MAD, which changed it by 11.3% in volume and up to 0.65 Å in an atom's place. The phonons are those of the result, which can differ from the search's structure too.
With the force constants interpolated between the supercell's own wave vectors, S5 has imaginary modes down to 0.18i THz, which are left out of any sum that meets them. At q = (−1/3, −1/12, −1/4) in the conventional cell's reciprocal axes, interpolation gives 0.17i THz, and a supercell that holds that wave vector gives 0.44 THz. So that mode is an artefact of the interpolation.
In S5 52% of the rms force at 100 K isn't harmonic, so its values at that temperature and above are rough.
The values are for a perfect crystal, and assume that the phase survives at each temperature.

Potential
The potential here is PET-MAD (pet-mad-s v1.6.0), an open one that learned r²SCAN and covers these elements. It has no spin–orbit coupling, and no bar covers that. Fr is given a mass of 223.02, and the heat and damage of radioactive decay are left out.

Wall time and hardware
The test of anharmonicity, the third-order constants and phono3py's three runs, in PET-MAD, for S5 (48 atoms in the cell): 1,629 s on 60 CPU cores, of which the potential used 32.
Three self-consistent points with forces in r²SCAN+rVV10 (VASP, without symmetry), for S5 (48 atoms in the cell): 108 min on 60 CPU cores.


Across the most widely spaced lattice planes of S5, which are 47.7 Å apart, the static elastic constants give the slowest sound
  0.70 km/s. At that speed it reaches the zone's edge at only 0.07 THz (the speed over twice the spacing), so the cut at 0.1 THz
  probably leaves out that whole branch along that direction. The conductivity that way may then be too low by more than its bar. Such soft modes can also change with the size of the displacements behind the force constants, which no bar covers.

